# A search for the first reaction for S134: LiPa2Cr6CuO24

Its self-consistent runs, the preliminary ones and those for corrections included. Energies and band edges depend on the cutoff and k-points, and different programs and functionals share no zero
| Program | Functional | Cutoff (eV) | Cell | Å³/atom | k-points | Energy (eV) | Pressure (GPa) | Largest force (eV/Å) |
| --- | --- | --- | --- | --- | --- | --- | --- | --- |
| VASP | r2scan+rvv10 (spin) | 500 | O8 | 12.975 | 12 | −45.84282 |  | 0.6843 |
| VASP | r2scan+rvv10 (spin) | 600 | O8 | 16.454 | 12 | −46.56325 | 0.070 | 0.0352 |
| VASP | r2scan+rvv10 (spin) | 600 | O8 | 16.393 | 9 | −46.56359 | 0.007 | 0.0042 |
| VASP | r2scan+rvv10 | 500 | O8 | 16.393 | 9 | −40.87265 |  | 0.2181 |
| VASP | r2scan+rvv10 (spin) | 500 | O8 | 16.393 | 9 | −46.54343 |  | 0.1065 |
| VASP | r2scan+rvv10 (spin) | 500 | O8 | 16.393 | 9 | −46.54144 |  | 0.0978 |
| VASP | r2scan+rvv10 (spin) | 500 | O16 | 16.393 | 9 | −93.06972 |  | 0.0945 |
| VASP | r2scan+rvv10 (spin) | 500 | O16 | 16.393 | 10 | −93.08538 |  | 0.0902 |
| VASP | r2scan+rvv10 (spin) | 600 | O8 | 16.393 | 26 | −46.56325 | −0.108 | 0.0045 |
| VASP | r2scan+rvv10 (spin) | 500 | O8 | 12.975 | 24 | −45.84319 |  | 0.6848 |
| VASP | r2scan+rvv10 (spin) | 500 | O8 | 12.975 | 24 | −46.15198 |  | 0.6853 |
| VASP | r2scan+rvv10 (spin) | 500 | O16 | 12.975 | 22 | −92.15458 |  | 0.7489 |
| VASP | r2scan+rvv10 (spin) | 500 | Cr2O4 | 9.446 | 15 | −69.44684 |  | 0.5802 |
| VASP | r2scan+rvv10 (spin) | 600 | Cr2O4 | 9.347 | 24 | −69.55404 | 0.159 | 0.0104 |
| VASP | r2scan+rvv10 | 500 | Cr2O4 | 9.347 | 36 | −67.06453 |  | 0.4733 |
| VASP | r2scan+rvv10 (spin) | 500 | Cr2O4 | 9.347 | 36 | −69.50842 |  | 0.0402 |
| VASP | r2scan+rvv10 (spin) | 500 | Cr2O4 | 9.347 | 36 | −69.07031 |  | 0.0189 |
| VASP | r2scan+rvv10 (spin) | 500 | Cr4O8 | 9.347 | 27 | −138.33828 |  | 0.5509 |
| VASP | r2scan+rvv10 (spin) | 500 | Cr2O4 | 9.347 | 36 | −69.50250 |  | 0.0164 |
| VASP | r2scan+rvv10 (spin) | 500 | Cr4O8 | 9.347 | 28 | −138.38355 |  | 0.1858 |
| VASP | r2scan+rvv10 (spin) | 500 | Cr4O8 | 9.347 | 20 | −138.32255 |  | 0.5496 |
| VASP | r2scan+rvv10 (spin) | 500 | Cr2O4 | 10.667 | 33 | −68.79815 |  | 0.2760 |
| VASP | r2scan+rvv10 (spin) | 500 | Cr2O4 | 10.667 | 33 | −68.33418 |  | 0.6252 |
| VASP | r2scan+rvv10 (spin) | 500 | Cr4O8 | 10.667 | 18 | −136.88034 |  | 0.5672 |
| VASP | r2scan+rvv10 (spin) | 600 | Cr4O8 | 9.329 | 15 | −138.52762 | 0.014 | 0.0085 |
| VASP | r2scan+rvv10 (spin) | 600 | Cr2O4 | 9.347 | 90 | −69.55144 | 0.165 | 0.0389 |
| VASP | r2scan+rvv10 (spin) | 600 | Cr4O8 | 9.329 | 50 | −138.52613 | 0.019 | 0.0126 |
| VASP | r2scan+rvv10 (spin) | 500 | Pa2O5 | 13.580 | 10 | −209.53749 |  | 0.0322 |
| VASP | r2scan+rvv10 | 600 | Pa2O5 | 13.516 | 8 | −209.53889 | 0.076 | 0.0011 |
| VASP | r2scan+rvv10 | 600 | Pa2O5 | 13.516 | 35 | −209.53858 | 0.054 | 0.0018 |
| VASP | r2scan+rvv10 (spin) | 500 | Cr2Cu2O8 | 11.784 | 12 | −117.66604 |  | 0.3391 |
| VASP | r2scan+rvv10 (spin) | 600 | Cr2Cu2O8 | 11.363 | 18 | −117.73341 | −0.038 | 0.0253 |
| VASP | r2scan+rvv10 | 500 | Cr2Cu2O8 | 11.363 | 32 | −117.34736 |  | 0.2234 |
| VASP | r2scan+rvv10 (spin) | 500 | Cr2Cu2O8 | 11.363 | 32 | −117.71003 |  | 0.0407 |
| VASP | r2scan+rvv10 (spin) | 500 | Cr2Cu2O8 | 11.363 | 32 | −117.71237 |  | 0.3214 |
| VASP | r2scan+rvv10 (spin) | 500 | Cr2Cu2O8 | 11.363 | 32 | −117.71004 |  | 0.0414 |
| VASP | r2scan+rvv10 (spin) | 500 | Cr4Cu4O16 | 11.363 | 22 | −235.30460 |  | 0.0439 |
| VASP | r2scan+rvv10 (spin) | 500 | Cr2Cu2O8 | 12.967 | 24 | −116.40313 |  | 2.3623 |
| VASP | r2scan+rvv10 (spin) | 500 | Cr2Cu2O8 | 12.967 | 24 | −116.38294 |  | 2.1807 |
| VASP | r2scan+rvv10 (spin) | 500 | Cr2Cu2O8 | 12.967 | 24 | −116.40314 |  | 2.3635 |
| VASP | r2scan+rvv10 (spin) | 600 | Cr2Cu2O8 | 11.456 | 12 | −117.76574 | −0.054 | 0.0134 |
| VASP | r2scan+rvv10 (spin) | 600 | Cr2Cu2O8 | 11.456 | 32 | −117.76653 | −0.036 | 0.0131 |
| VASP | r2scan+rvv10 (spin) | 500 | Li4Cr4O14 | 13.058 | 9 | −206.85701 |  | 0.4272 |
| VASP | r2scan+rvv10 | 600 | Li4Cr4O14 | 12.621 | 6 | −207.03394 | −0.110 | 0.0251 |
| VASP | r2scan+rvv10 | 600 | Li4Cr4O14 | 12.621 | 24 | −207.03532 | −0.237 | 0.0273 |
| VASP | r2scan+rvv10 | 600 | O1H2 | 650.000 | 1 | −15.06425 | −0.002 | 0.0013 |
| VASP | r2scan+rvv10 | 600 | O1H2 | 650.000 | 1 | −15.06426 | −0.002 | 0.0012 |
| VASP | r2scan+rvv10 (spin) | 500 | H24O12 | 7.553 | 6 | −189.25167 |  | 0.1471 |
| VASP | r2scan+rvv10 | 600 | H24O12 | 7.623 | 6 | −189.36404 | 0.038 | 0.0118 |
| VASP | r2scan+rvv10 | 600 | H24O12 | 7.623 | 16 | −189.36405 | −0.232 | 0.0119 |
| VASP | r2scan+rvv10 (spin) | 500 | H24O12 | 7.799 | 6 | −189.14530 |  | 0.1302 |
| VASP | r2scan+rvv10 | 600 | H24O12 | 7.701 | 6 | −189.29033 | 0.054 | 0.0072 |
| VASP | r2scan+rvv10 | 600 | H24O12 | 7.701 | 18 | −189.29000 | −0.189 | 0.0077 |
| VASP | r2scan+rvv10 (spin) | 500 | H8O4 | 6.227 | 12 | −63.04217 |  | 0.1829 |
| VASP | r2scan+rvv10 | 600 | H8O4 | 6.064 | 12 | −63.09340 | 0.126 | 0.0226 |
| VASP | r2scan+rvv10 | 600 | H8O4 | 6.064 | 40 | −63.09294 | −0.169 | 0.0225 |
| VASP | r2scan+rvv10 (spin) | 500 | Cr4H12O12 | 7.411 | 6 | −220.67665 |  | 0.3306 |
| VASP | r2scan+rvv10 (spin) | 600 | Cr4H12O12 | 7.293 | 6 | −220.82732 | −0.076 | 0.0273 |
| VASP | r2scan+rvv10 | 500 | Cr4H12O12 | 7.293 | 6 | −209.96545 |  | 0.6062 |
| VASP | r2scan+rvv10 (spin) | 500 | Cr4H12O12 | 7.293 | 6 | −220.72105 |  | 0.0504 |
| VASP | r2scan+rvv10 (spin) | 500 | Cr4H12O12 | 7.293 | 6 | −220.71128 |  | 0.0480 |
| VASP | r2scan+rvv10 (spin) | 500 | Cr4H12O12 | 7.293 | 14 | −220.70974 |  | 0.0571 |
| VASP | r2scan+rvv10 (spin) | 600 | Cr4H12O12 | 7.293 | 23 | −220.82632 | −0.093 | 0.0272 |
| VASP | r2scan+rvv10 (spin) | 500 | Li4Cr4H8O18 | 11.158 | 7 | −270.10513 |  | 0.5076 |
| VASP | r2scan+rvv10 | 600 | Li4Cr4H8O18 | 10.327 | 4 | −270.48908 | −0.038 | 0.0138 |
| VASP | r2scan+rvv10 | 600 | Li4Cr4H8O18 | 10.327 | 24 | −270.48982 | −0.076 | 0.0074 |
| VASP | r2scan+rvv10 (spin) | 500 | Cr2O4 | 9.441 | 15 | −69.49959 |  | 0.0066 |
| VASP | r2scan+rvv10 (spin) | 600 | Cr2O4 | 9.351 | 24 | −69.55397 | 0.070 | 0.0089 |
| VASP | r2scan+rvv10 | 500 | Cr2O4 | 9.351 | 36 | −67.06225 |  | 0.4787 |
| VASP | r2scan+rvv10 (spin) | 500 | Cr2O4 | 9.351 | 36 | −69.50835 |  | 0.0331 |
| VASP | r2scan+rvv10 (spin) | 500 | Cr2O4 | 9.351 | 36 | −69.07006 |  | 0.0234 |
| VASP | r2scan+rvv10 (spin) | 500 | Cr4O8 | 9.351 | 18 | −138.33702 |  | 0.5544 |
| VASP | r2scan+rvv10 (spin) | 500 | Cr2O4 | 9.351 | 36 | −69.50260 |  | 0.0087 |
| VASP | r2scan+rvv10 (spin) | 500 | Cr4O8 | 9.351 | 28 | −138.38333 |  | 0.1787 |
| VASP | r2scan+rvv10 (spin) | 500 | Cr4O8 | 9.351 | 20 | −138.32241 |  | 0.5362 |
| VASP | r2scan+rvv10 (spin) | 500 | Cr2O4 | 10.671 | 33 | −68.79477 |  | 0.2730 |
| VASP | r2scan+rvv10 (spin) | 500 | Cr2O4 | 10.671 | 33 | −68.33126 |  | 0.6326 |
| VASP | r2scan+rvv10 (spin) | 500 | Cr4O8 | 10.671 | 18 | −136.87305 |  | 0.5643 |
| VASP | r2scan+rvv10 (spin) | 600 | Cr2O4 | 9.351 | 90 | −69.55148 | 0.059 | 0.0321 |
| VASP | r2scan+rvv10 (spin) | 500 | Cr2O6 | 15.388 | 14 | −80.70137 |  | 0.6611 |
| VASP | r2scan+rvv10 | 600 | Cr2O6 | 13.752 | 12 | −80.84548 | 0.006 | 0.0144 |
| VASP | r2scan+rvv10 | 600 | Cr2O6 | 13.751 | 12 | −80.84600 | −0.017 | 0.0033 |
| VASP | r2scan+rvv10 | 600 | Cr2O6 | 13.751 | 40 | −80.84599 | −0.047 | 0.0026 |
| VASP | r2scan+rvv10 (spin) | 500 | Cr2O6 | 15.388 | 32 | −80.69974 |  | 0.6606 |
| VASP | r2scan+rvv10 (spin) | 500 | Cr2O6 | 15.388 | 32 | −80.69974 |  | 0.6578 |
| VASP | r2scan+rvv10 | 500 | Cr2O6 | 13.751 | 14 | −80.79526 |  | 0.0301 |
| VASP | r2scan+rvv10 (spin) | 500 | Cr4O12 | 15.388 | 22 | −161.42818 |  | 0.6687 |
| VASP | r2scan+rvv10 (spin) | 500 | Cr2H8O10 | 10.442 | 10 | −142.55167 |  | 0.7841 |
| VASP | r2scan+rvv10 | 600 | Cr2H8O10 | 10.522 | 8 | −143.43490 | 0.011 | 0.0349 |
| VASP | r2scan+rvv10 | 600 | Cr2H8O10 | 10.464 | 8 | −143.43677 | 0.017 | 0.0173 |
| VASP | r2scan+rvv10 | 600 | Cr2H8O10 | 10.464 | 33 | −143.43617 | −0.091 | 0.0174 |
| VASP | r2scan+rvv10 (spin) | 500 | Cr2H8O10 | 10.442 | 28 | −142.55272 |  | 0.7849 |
| VASP | r2scan+rvv10 (spin) | 500 | Cr2H8O10 | 10.442 | 28 | −142.55273 |  | 0.7851 |
| VASP | r2scan+rvv10 | 500 | Cr2H8O10 | 10.464 | 10 | −143.35444 |  | 0.0573 |
| VASP | r2scan+rvv10 (spin) | 500 | Cr4H16O20 | 10.442 | 14 | −285.12384 |  | 0.7938 |
| VASP | r2scan+rvv10 (spin) | 500 | Cr2H8O10 | 10.442 | 28 | −142.55237 |  | 0.7848 |
| VASP | r2scan+rvv10 (spin) | 500 | Cr2O4 | 9.461 | 24 | −69.47463 |  | 0.1283 |
| VASP | r2scan+rvv10 (spin) | 600 | Cr2O4 | 9.354 | 35 | −69.55399 | −0.038 | 0.0063 |
| VASP | r2scan+rvv10 | 500 | Cr2O4 | 9.354 | 54 | −67.06571 |  | 0.4992 |
| VASP | r2scan+rvv10 (spin) | 500 | Cr2O4 | 9.354 | 54 | −69.51106 |  | 0.0340 |
| VASP | r2scan+rvv10 (spin) | 500 | Cr2O4 | 9.354 | 54 | −69.06635 |  | 0.0327 |
| VASP | r2scan+rvv10 (spin) | 500 | Cr4O8 | 9.354 | 27 | −138.34040 |  | 0.5396 |
| VASP | r2scan+rvv10 (spin) | 500 | Cr2O4 | 9.354 | 54 | −69.50243 |  | 0.0241 |
| VASP | r2scan+rvv10 (spin) | 500 | Cr4O8 | 9.354 | 35 | −138.38246 |  | 0.1920 |
| VASP | r2scan+rvv10 (spin) | 500 | Cr2O4 | 9.354 | 56 | −69.50778 |  | 0.0486 |
| VASP | r2scan+rvv10 (spin) | 500 | Cr4O8 | 9.354 | 30 | −138.32632 |  | 0.5345 |
| VASP | r2scan+rvv10 (spin) | 500 | Cr2O4 | 10.674 | 48 | −68.79099 |  | 0.2786 |
| VASP | r2scan+rvv10 (spin) | 500 | Cr2O4 | 10.674 | 48 | −68.32617 |  | 0.6132 |
| VASP | r2scan+rvv10 (spin) | 500 | Cr4O8 | 10.674 | 26 | −136.86801 |  | 0.5655 |
| VASP | r2scan+rvv10 (spin) | 600 | Cr4O8 | 9.326 | 20 | −138.52358 | 0.124 | 0.0119 |
| VASP | r2scan+rvv10 (spin) | 600 | Cr2O4 | 9.354 | 144 | −69.55137 | −0.035 | 0.0465 |
| VASP | r2scan+rvv10 (spin) | 600 | Cr4O8 | 9.326 | 80 | −138.52582 | 0.091 | 0.0137 |
